# Searches of neighbouring compositions: KSe5Br3N4O3

DFT here is VASP in r²SCAN+rVV10. “The potential” is a learned interatomic potential.

KSe2BrO4, as DFT relaxed it:
Pmma; a 5.111, b 8.729, c 6.465, α 90.0, β 90.0, γ 90.0
K 2f 0.750 0.500 0.304
Se 4k 0.250 0.791 0.155
Br 2e 0.750 0.000 0.270
O 4k 0.750 0.672 0.652
O 4g 0.500 0.692 0.000
K has 10 O at 2.71–2.98 Å; Se has 3 O at 1.62–1.84 Å.

The relaxation of KSe2BrO4 on the coarser k-mesh, printed by the script:
step   energy/eV  volume/Å³  force/(eV/Å)  pressure/GPa  cycles
   1  -162.39329    285.129        0.6685         1.952       9
   2  -162.39039    290.865        0.6835         1.408      12
   3  -162.43152    289.247        0.0814        -0.195      10
   4  -162.43485    288.662        0.0863        -0.154      11
   5  -162.43779    288.443        0.0145         0.028      10

VASP's OSZICAR for KSe2BrO4, on the final 5×4×3 k-mesh:
       N       E                     dE             d eps       ncg     rms          rms(c)
DAV:   1    -0.162486379203E+03   -0.16249E+03   -0.20756E+00  3622   0.122E+01    0.149E+00
DAV:   2    -0.162436941515E+03    0.49438E-01   -0.27389E-01  4416   0.505E+00    0.119E+00
DAV:   3    -0.162438412176E+03   -0.14707E-02   -0.43092E-02  4280   0.135E+00    0.768E-01
DAV:   4    -0.162438456681E+03   -0.44505E-04   -0.11629E-02  4792   0.962E-01    0.205E-01
DAV:   5    -0.162437826659E+03    0.63002E-03   -0.21367E-03  4136   0.571E-01    0.932E-02
DAV:   6    -0.162437871293E+03   -0.44633E-04   -0.93986E-04  4072   0.153E-01    0.564E-02
DAV:   7    -0.162437856090E+03    0.15203E-04   -0.11236E-04  4552   0.126E-01    0.263E-02
DAV:   8    -0.162437859273E+03   -0.31837E-05   -0.29404E-05  3288   0.464E-02
   1 F= -.16243786E+03 E0= -.16243786E+03  d E =-.208858E-21

SeBr2O, as DFT relaxed it:
P1; a 3.936, b 10.948, c 10.973, α 65.0, β 79.7, γ 79.7
Se 0.453 0.185 0.964
Se 0.477 0.785 0.068
Se 0.892 0.685 0.464
Se 0.163 0.285 0.568
Br 0.491 0.762 0.860
Br 0.827 0.575 0.181
Br 0.466 0.394 0.983
Br 0.138 0.576 0.675
Br 0.378 0.262 0.360
Br 0.909 0.075 0.681
Br 0.652 0.894 0.483
Br 0.105 0.076 0.175
O 0.732 0.901 0.030
O 0.189 0.223 0.851
O 0.831 0.401 0.530
O 0.230 0.723 0.351
Se has 3 Br/O at 1.62–2.41 Å.

The relaxation of SeBr2O on the coarser k-mesh, printed by the script:
step   energy/eV  volume/Å³  force/(eV/Å)  pressure/GPa  cycles
   1  -189.98444     416.37        0.3852         1.085       9
   2  -189.98271    424.752        0.3758          0.84      11
   3  -190.02702    419.193        0.0345         0.058      10
   4  -190.02391    418.966        0.0941        -0.087      11
   5  -190.02906    418.859        0.0163         0.018      10

VASP's OSZICAR for SeBr2O, on the final 6×3×3 k-mesh:
       N       E                     dE             d eps       ncg     rms          rms(c)
DAV:   1    -0.190135400790E+03   -0.19014E+03   -0.17796E+00  4166   0.855E+00    0.169E+00
DAV:   2    -0.190024367466E+03    0.11103E+00   -0.25528E-01  5840   0.729E+00    0.622E-01
DAV:   3    -0.190030963686E+03   -0.65962E-02   -0.82931E-02  5928   0.155E+00    0.434E-01
DAV:   4    -0.190030902138E+03    0.61548E-04   -0.24247E-02  6200   0.114E+00    0.258E-01
DAV:   5    -0.190029515074E+03    0.13871E-02   -0.33853E-03  7092   0.774E-01    0.688E-02
DAV:   6    -0.190029707893E+03   -0.19282E-03   -0.15054E-03  4760   0.158E-01    0.459E-02
DAV:   7    -0.190029707034E+03    0.85889E-06   -0.22302E-04  6140   0.132E-01    0.120E-02
DAV:   8    -0.190029708753E+03   -0.17191E-05   -0.13811E-05  3424   0.261E-02
   1 F= -.19002971E+03 E0= -.19002971E+03  d E =-.609950E-21

KSeBr3O, as DFT relaxed it:
P21/c; a 9.589, b 7.391, c 13.384, α 90.0, β 134.1, γ 90.0
K 4e 0.717 0.960 0.281
Se 4e 0.925 0.657 0.587
Br 4e 0.718 0.500 0.327
Br 4e 0.119 0.729 0.842
Br 4e 0.390 0.232 0.991
O 4e 0.037 0.156 0.455
K has 8 Br/O at 2.64–3.75 Å; Se has 2 Br/O at 1.62–2.47 Å.

The relaxation of KSeBr3O on the coarser k-mesh, printed by the script:
step   energy/eV  volume/Å³  force/(eV/Å)  pressure/GPa  cycles
   1   -291.7341    672.955        0.4379         0.928      11
   2  -291.73662    686.499        0.4352         0.629      15
   3  -291.82031    680.742        0.0442         0.074      11
   4  -291.82253    679.852         0.046        -0.011      11
   5  -291.82582    680.706        0.0105         0.015      12

VASP's OSZICAR for KSeBr3O, on the final 3×3×3 k-mesh:
       N       E                     dE             d eps       ncg     rms          rms(c)
DAV:   1    -0.291919443774E+03   -0.29192E+03   -0.25868E+00  2520   0.846E+00    0.201E+00
DAV:   2    -0.291812447911E+03    0.10700E+00   -0.44954E-01  3248   0.690E+00    0.111E+00
DAV:   3    -0.291826814788E+03   -0.14367E-01   -0.13543E-01  3304   0.143E+00    0.828E-01
DAV:   4    -0.291831148787E+03   -0.43340E-02   -0.21450E-02  3832   0.152E+00    0.405E-01
DAV:   5    -0.291827225684E+03    0.39231E-02   -0.75007E-03  3520   0.904E-01    0.158E-01
DAV:   6    -0.291827494634E+03   -0.26895E-03   -0.40690E-03  3520   0.216E-01    0.754E-02
DAV:   7    -0.291827445864E+03    0.48770E-04   -0.22960E-04  3584   0.124E-01    0.366E-02
DAV:   8    -0.291827469761E+03   -0.23897E-04   -0.18177E-04  3432   0.507E-02    0.335E-02
DAV:   9    -0.291827460942E+03    0.88185E-05   -0.74696E-06  1864   0.280E-02    0.180E-02
DAV:  10    -0.291827457437E+03    0.35057E-05   -0.19134E-05  2320   0.218E-02
   1 F= -.29182746E+03 E0= -.29182746E+03  d E =-.384071E-26

KSeBrO2, as DFT relaxed it:
Pm; a 6.504, b 5.112, c 6.765, α 90.0, β 112.3, γ 90.0
K 1b 0.118 0.500 0.211
K 1a 0.529 0.000 0.200
Se 1b 0.514 0.500 0.818
Se 1a 0.824 0.000 0.816
Br 1b 0.801 0.500 0.521
Br 1a 0.287 0.000 0.551
O 1a 0.081 0.000 0.985
O 2c 0.726 0.251 0.954
O 1b 0.394 0.500 0.990
K has 8 Br/O at 2.72–3.45 Å; Se has 3 O at 1.62–1.85 Å.

The relaxation of KSeBrO2 on the coarser k-mesh, printed by the script:
step   energy/eV  volume/Å³  force/(eV/Å)  pressure/GPa  cycles
   1   -106.2586    206.692        0.7708         1.372       9
   2  -106.25139    210.846        0.7489         1.006      12
   3  -106.28386    209.369        0.0651        -0.169      10
   4  -106.28285    207.275        0.1544        -0.014      10
   5  -106.28498    207.266        0.0819         0.094      10
   6  -106.28627    208.035        0.0468         0.039      11
   7  -106.28669    208.204        0.0202        -0.021      10
   8  -106.28686    208.016        0.0218         0.022      12
   9  -106.28699    208.054        0.0027         0.024      11

VASP's OSZICAR for KSeBrO2, on the final 5×4×4 k-mesh:
       N       E                     dE             d eps       ncg     rms          rms(c)
DAV:   1    -0.106477105624E+03   -0.10648E+03   -0.24702E+00  4304   0.191E+01    0.275E+00
DAV:   2    -0.106282786227E+03    0.19432E+00   -0.48226E-01  4880   0.108E+01    0.970E-01
DAV:   3    -0.106289262535E+03   -0.64763E-02   -0.14420E-01  4168   0.227E+00    0.644E-01
DAV:   4    -0.106287876212E+03    0.13863E-02   -0.21939E-02  5168   0.143E+00    0.326E-01
DAV:   5    -0.106287084674E+03    0.79154E-03   -0.32848E-03  4568   0.714E-01    0.731E-02
DAV:   6    -0.106287168012E+03   -0.83338E-04   -0.90092E-04  4672   0.192E-01    0.617E-02
DAV:   7    -0.106287189080E+03   -0.21068E-04   -0.18669E-04  4864   0.124E-01    0.164E-02
DAV:   8    -0.106287180104E+03    0.89758E-05   -0.29804E-05  4416   0.658E-02    0.105E-02
DAV:   9    -0.106287181983E+03   -0.18785E-05   -0.67340E-06  3000   0.183E-02
   1 F= -.10628718E+03 E0= -.10628718E+03  d E =-.275417E-17

SeBr4, as DFT relaxed it:
C2/c; a 17.130, b 10.458, c 15.415, α 90.0, β 116.7, γ 90.0
Se 8f 0.501 0.731 0.392
Se 8f 0.860 0.522 0.181
Br 8f 0.619 0.745 0.550
Br 8f 0.500 0.504 0.374
Br 8f 0.874 0.752 0.193
Br 8f 0.000 0.507 0.126
Br 8f 0.113 0.247 0.063
Br 8f 0.757 0.518 0.013
Br 8f 0.129 0.249 0.315
Br 8f 0.757 0.506 0.246
Se has 3 Br at 2.37–2.42 Å.

The relaxation of SeBr4 on the coarser k-mesh, printed by the script:
step   energy/eV  volume/Å³  force/(eV/Å)  pressure/GPa  cycles
   1  -536.88294   1449.059        0.2253        -0.752       8
   2  -537.03449   1420.269        0.2268        -0.708      10
   3  -537.29289   1372.421         0.217         -0.63       9
   4  -537.52939   1323.918        0.1891          -0.5       9
   5  -537.69412   1281.857        0.1472        -0.332       9
   6  -537.77768    1241.18        0.0663        -0.068       9
   7   -537.7827   1233.833        0.0171         0.004       9

VASP's OSZICAR for SeBr4, on the final 3×3×2 k-mesh:
       N       E                     dE             d eps       ncg     rms          rms(c)
DAV:   1    -0.537779811883E+03   -0.53778E+03   -0.48907E+00  3718   0.671E+00    0.991E-01
DAV:   2    -0.537761130392E+03    0.18681E-01   -0.11865E-01  4200   0.106E+00    0.502E-01
DAV:   3    -0.537766069781E+03   -0.49394E-02   -0.55504E-02  4194   0.480E-01    0.255E-01
DAV:   4    -0.537766082384E+03   -0.12602E-04   -0.60240E-03  4024   0.229E-01    0.150E-01
DAV:   5    -0.537766671273E+03   -0.58889E-03   -0.25395E-03  4000   0.131E-01    0.272E-02
DAV:   6    -0.537766658728E+03    0.12545E-04   -0.13479E-04  4192   0.248E-02    0.203E-02
DAV:   7    -0.537766653831E+03    0.48970E-05   -0.36758E-05  3232   0.166E-02
   1 F= -.53776665E+03 E0= -.53776665E+03  d E =-.240843E-17

K2SeBr6, as DFT relaxed it:
Fm-3m; a 10.355, b 10.355, c 10.355, α 90.0, β 90.0, γ 90.0
K 8c 0.250 0.250 0.750
Se 4a 0.000 0.000 0.000
Br 24e 0.248 0.000 0.000
K has 12 Br at 3.66 Å; Se has 6 Br at 2.57 Å.

The relaxation of K2SeBr6 on the coarser k-mesh, printed by the script:
step   energy/eV  volume/Å³  force/(eV/Å)  pressure/GPa  cycles
   1  -117.96142    288.608        0.0228        -0.548      13
   2  -117.97787    282.874        0.0176        -0.246      10
   3  -117.98235    277.567        0.0032         0.049      11

VASP's OSZICAR for K2SeBr6, on the final 4×4×4 k-mesh:
       N       E                     dE             d eps       ncg     rms          rms(c)
DAV:   1    -0.117982919754E+03   -0.11798E+03   -0.11626E+00   864   0.695E+00    0.669E-01
DAV:   2    -0.117989907100E+03   -0.69873E-02   -0.77366E-02  1320   0.188E+00    0.120E+00
DAV:   3    -0.117989988115E+03   -0.81015E-04   -0.13247E-03   960   0.198E-01    0.126E+00
DAV:   4    -0.117990825960E+03   -0.83785E-03   -0.28305E-03   976   0.330E-01    0.319E-01
DAV:   5    -0.117990701935E+03    0.12402E-03   -0.90606E-04  1136   0.164E-01    0.103E-01
DAV:   6    -0.117990602654E+03    0.99281E-04   -0.20281E-04  1024   0.627E-02    0.963E-02
DAV:   7    -0.117990554637E+03    0.48017E-04   -0.11803E-04  1040   0.515E-02    0.367E-02
DAV:   8    -0.117990553241E+03    0.13967E-05   -0.15947E-05  1208   0.165E-02
   1 F= -.11799055E+03 E0= -.11799055E+03  d E =-.149849E-21

N, as DFT relaxed it:
P42/mnm; a 3.963, b 3.963, c 5.140, α 90.0, β 90.0, γ 90.0
N 4f 0.902 0.902 0.000
N–N contacts of 1.10 Å.

The relaxation of N on the coarser k-mesh, printed by the script:
step  energy/eV  volume/Å³  force/(eV/Å)  pressure/GPa  cycles
   1  -36.09055     89.163        0.7985          0.74       8
   2   -36.0929     87.388        0.8177         0.817       9
   3  -36.09998     82.655        0.3877         0.419       8
   4  -36.10111     82.069        0.0048        -0.115       8
   5  -36.10132     81.142        0.0217        -0.126       8
   6  -36.10168     80.093        0.0029        -0.033       7
   7  -36.10164     80.718        0.0047        -0.097       9

VASP's OSZICAR for N, on the final 8×8×7 k-mesh:
       N       E                     dE             d eps       ncg     rms          rms(c)
DAV:   1    -0.361053631932E+02   -0.36105E+02   -0.62533E-01  2880   0.129E+01    0.654E-01
DAV:   2    -0.361016075842E+02    0.37556E-02   -0.13183E-02  3856   0.107E+00    0.344E-01
DAV:   3    -0.361016013584E+02    0.62258E-05   -0.34395E-03  4232   0.624E-01    0.723E-02
DAV:   4    -0.361016443122E+02   -0.42954E-04   -0.12937E-04  4576   0.113E-01    0.242E-02
DAV:   5    -0.361016557763E+02   -0.11464E-04   -0.96922E-06  3792   0.270E-02    0.373E-03
DAV:   6    -0.361016569984E+02   -0.12221E-05   -0.75123E-07  3240   0.107E-02    0.120E-03
DAV:   7    -0.361016577201E+02   -0.72174E-06   -0.36363E-07  3216   0.700E-03
   1 F= -.36101658E+02 E0= -.36101658E+02  d E =-.258984E-11

The lowest states of the two searches for KSe5Br3O3, in the potential:
group  atoms  Å³/atom  meV/atom
P1        48    26.20       0.0
P1        24    25.83       0.3
P1        24    26.45       0.6
P1        48    26.18       0.9
P1        24    26.31       1.5
P1        24    26.39       2.2
P1        24    26.60       3.4
P1        24    26.80       8.8
P1        24    26.75      10.0
P1        24    26.71      11.3
P1        24    26.68      13.5
P1        24    27.34      13.6

The lowest of them:
P1; a 4.443, b 16.668, c 18.925, α 64.7, β 83.6, γ 84.8
K 0.235 0.752 0.880
K 0.190 0.509 0.129
K 0.208 0.271 0.382
K 0.182 0.011 0.620
Se 0.403 0.528 0.729
Se 0.137 0.694 0.230
Se 0.441 0.645 0.336
Se 0.084 0.073 0.943
Se 0.591 0.479 0.282
Se 0.833 0.407 0.922
Se 0.192 0.923 0.975
Se 0.497 0.883 0.079
Se 0.085 0.339 0.698
Se 0.716 0.710 0.034
Se 0.335 0.030 0.244
Se 0.136 0.187 0.728
Se 0.439 0.135 0.834
Se 0.085 0.591 0.446
Se 0.593 0.969 0.778
Se 0.661 0.929 0.423
Se 0.136 0.438 0.482
Se 0.437 0.392 0.588
Se 0.137 0.848 0.188
Se 0.692 0.221 0.536
Br 0.319 0.088 0.108
Br 0.196 0.655 0.746
Br 0.896 0.323 0.057
Br 0.709 0.579 0.984
Br 0.750 0.344 0.244
Br 0.738 0.282 0.898
Br 0.588 0.610 0.597
Br 0.179 0.164 0.255
Br 0.675 0.852 0.560
Br 0.697 0.100 0.476
Br 0.777 0.833 0.742
Br 0.778 0.803 0.394
O 0.227 0.462 0.294
O 0.657 0.555 0.193
O 0.716 0.498 0.771
O 0.076 0.697 0.048
O 0.175 0.433 0.885
O 0.685 0.790 0.946
O 0.232 0.950 0.791
O 0.652 0.046 0.689
O 0.694 0.014 0.257
O 0.051 0.209 0.552
O 0.302 0.950 0.411
O 0.659 0.305 0.451
K has 8 or 9 Br/O at 2.70–3.75 Å; Se has 0 to 3 Br/O at 1.62–2.39 Å; Se–Se contacts of 2.33–2.36 Å.

The lowest states of the two searches for KSe5Br3N2O3, in the potential:
group  atoms  Å³/atom  meV/atom
P1        28    26.27       0.0
P1        14    25.23       5.0
P1        28    25.73       7.4
P1        28    25.08       7.5
P1        28    25.78       8.4
P1        28    25.30      10.0
P1        28    25.36      11.1
P1        28    25.62      11.5
P1        28    25.18      12.5
P1        14    24.86      14.4
P1        14    24.79      14.4
P1        14    25.56      14.5

The lowest of them:
P1; a 7.428, b 8.523, c 13.012, α 92.5, β 99.8, γ 114.0
K 0.482 0.911 0.571
K 0.458 0.413 0.477
Se 0.593 0.358 0.139
Se 0.393 0.477 0.192
Se 0.799 0.825 0.390
Se 0.388 0.259 0.965
Se 0.556 0.631 0.817
Se 0.571 0.870 0.120
Se 0.362 0.964 0.214
Se 0.841 0.303 0.442
Se 0.354 0.816 0.959
Se 0.505 0.077 0.891
Br 0.193 0.715 0.299
Br 0.139 0.522 0.586
Br 0.678 0.454 0.728
Br 0.130 0.255 0.254
Br 0.116 0.037 0.520
Br 0.839 0.753 0.955
N 0.030 0.416 0.947
N 0.877 0.135 0.727
N 0.038 0.177 0.760
N 0.949 0.390 0.012
O 0.583 0.786 0.746
O 0.651 0.747 0.472
O 0.729 0.964 0.330
O 0.183 0.951 0.119
O 0.673 0.217 0.513
O 0.768 0.431 0.373
K has 7 Br/N/O at 2.62–3.73 Å; Se has 0 to 3 Br/O at 1.61–2.42 Å; N–N contacts of 1.10 Å; Se–Se contacts of 2.28–2.47 Å.

The lowest states of the two searches for KSeBrO2, in the potential:
group  atoms  Å³/atom  meV/atom
Pm        10    20.67       0.0
Pm        10    20.69       0.0
Cm        10    20.73       0.1
P1        10    22.16       3.4
Cm        20    22.80       3.8
P1        40    20.53       4.5
Pc        20    22.04       6.1
Cc        10    22.68       6.8
Cc        10    22.69       6.8
P1        60    20.60       7.5
C2/m      10    19.84       8.4
P-1       10    21.98      10.7

The lowest of them:
Pm; a 6.442, b 5.082, c 6.798, α 90.0, β 111.7, γ 90.0
K 1b 0.883 0.500 0.781
K 1a 0.467 0.000 0.794
Se 1b 0.485 0.500 0.180
Se 1a 0.173 0.000 0.182
Br 1b 0.205 0.500 0.485
Br 1a 0.710 0.000 0.451
O 1a 0.918 0.000 0.015
O 2c 0.275 0.251 0.049
O 1b 0.608 0.500 0.012
K has 8 Br/O at 2.74–3.39 Å; Se has 3 O at 1.61–1.83 Å.

The lowest states of the two searches for KSe2BrO4, in the potential:
group  atoms  Å³/atom  meV/atom
Pmma      16    17.82       0.0
Imma      16    18.02       1.3
P-1       16    19.58       6.0
P-1       16    19.36       6.0
P1        16    19.56       8.9
P21       16    19.47       9.6
P-1       16    18.45      10.7
P1        32    18.41      11.8
P-1       16    18.78      12.4
P1        32    18.56      12.8
P1        16    18.34      12.8
P1        16    18.37      12.8

The lowest of them:
Pmma; a 5.078, b 8.698, c 6.456, α 90.0, β 90.0, γ 90.0
K 2f 0.750 0.500 0.305
Se 4k 0.250 0.791 0.154
Br 2e 0.750 0.000 0.266
O 4k 0.750 0.674 0.654
O 4g 0.500 0.693 0.000
K has 10 O at 2.71–2.97 Å; Se has 3 O at 1.61–1.82 Å.

The lowest states of the two searches for KSeBr3O, in the potential:
group  atoms  Å³/atom  meV/atom
P21/c     24    28.04       0.0
P-1       24    27.32       5.0
P1        24    27.24       5.0
P1        48    27.25       5.5
P-1       24    27.39       9.7
P-1       24    27.40       9.9
P-1       12    27.41       9.9
P1        24    28.90      11.7
P21/c     24    28.54      12.5
P21/c     24    28.54      12.5
P1        24    28.37      14.5
P-1       24    27.05      16.6

The lowest of them:
P21/c; a 9.634, b 7.249, c 13.560, α 90.0, β 134.7, γ 90.0
K 4e 0.284 0.041 0.566
Se 4e 0.078 0.343 0.665
Br 4e 0.288 0.500 0.615
Br 4e 0.884 0.273 0.720
Br 4e 0.615 0.770 0.602
O 4e 0.960 0.846 0.414
K has 8 Br/O at 2.64–3.74 Å; Se has 3 Br/O at 1.62–2.50 Å.

The lowest states of the two searches for SeBr2O, in the potential:
group  atoms  Å³/atom  meV/atom
Cc        16    26.02       0.0
P1        32    26.10       2.4
P1        32    26.12       2.4
P1        16    26.11       2.5
C2         8    27.00       2.5
P1        32    26.12       3.3
P21        8    26.10       3.5
P21        8    26.11       3.5
P1        16    26.91       3.7
P21/c     16    26.18       4.7
P21/c     16    26.16       4.7
P-1        8    26.95       5.4

The lowest of them:
P1; a 3.925, b 10.942, c 10.957, α 64.8, β 79.8, γ 79.8
Se 0.462 0.185 0.964
Se 0.465 0.785 0.067
Se 0.883 0.685 0.465
Se 0.177 0.285 0.567
Br 0.483 0.759 0.863
Br 0.811 0.577 0.179
Br 0.467 0.391 0.986
Br 0.126 0.579 0.675
Br 0.383 0.259 0.362
Br 0.925 0.077 0.679
Br 0.651 0.892 0.486
Br 0.116 0.078 0.174
O 0.721 0.901 0.027
O 0.200 0.225 0.851
O 0.846 0.400 0.528
O 0.218 0.724 0.352
Se has 3 Br/O at 1.62–2.38 Å.

The lowest states of the two searches for K2Se3Br2O6, in the potential:
group  atoms  Å³/atom  meV/atom
Cm        13    20.20       0.0
Cm        13    20.18       4.4
Cm        13    20.16       4.4
Imm2      13    20.15       4.4
P1        13    19.92       8.0
P1        13    20.76       8.1
P1        13    20.97       9.1
P1        26    21.07       9.4
P1        26    21.06      10.6
P1        13    20.98      10.8
P1        13    21.25      11.3
P1        13    21.17      12.6

The lowest of them:
Cm; a 12.746, b 6.504, c 6.493, α 90.0, β 102.7, γ 90.0
K 2a 0.283 0.000 0.862
K 2a 0.193 0.500 0.126
Se 2a 0.453 0.500 0.034
Se 4b 0.023 0.712 0.561
Br 2a 0.338 0.500 0.632
Br 2a 0.164 0.000 0.339
O 2a 0.088 0.500 0.453
O 2a 0.441 0.000 0.625
O 4b 0.101 0.245 0.789
O 4b 0.396 0.701 0.115
K has 8 or 9 Br/O at 2.74–3.73 Å; Se has 2 or 3 O at 1.62–1.83 Å.

The lowest states of the two searches for KSe2Br3O3, in the potential:
group  atoms  Å³/atom  meV/atom
P21       18    23.52       0.0
P21       18    23.31       2.0
P21       18    23.32       2.0
P-1       18    24.14       8.8
P1        18    23.99      10.8
P21       18    23.61      11.1
P1        18    23.24      11.2
P1        18    23.23      11.2
P1        18    23.57      12.1
P1        18    24.01      12.6
P1        18    23.55      12.9
P-1       18    24.11      16.0

The lowest of them:
P21; a 6.190, b 6.234, c 11.087, α 90.0, β 98.3, γ 90.0
K 2a 0.835 0.962 0.360
Se 2a 0.748 0.435 0.139
Se 2a 0.793 0.939 0.702
Br 2a 0.516 0.760 0.120
Br 2a 0.078 0.135 0.122
Br 2a 0.334 0.762 0.423
O 2a 0.869 0.797 0.594
O 2a 0.367 0.799 0.765
O 2a 0.041 0.086 0.763
K has 9 Br/O at 2.72–3.50 Å; Se has 2 or 3 Br/O at 1.61–2.47 Å.
